# Tests for magnetic moments: TlPd2Cl5

The nominal charges in TlPd2Cl5 are Tl +1, Pd +2 and Cl -1.

Our DFT code, spin-polarised r²SCAN+U with U in eV of Pd 4.18, polymorph S17, seeded moments: free atoms (some lines and columns)
Crystal: 16 atoms, lattice volume = 393.625 Å³
Starting moments: Σ|m| = 8 μB on 4 of 16 sites
SCF iter   1: F=-61693.580241 eV  dr2=1.67e1  M=0.000 μB ∫|m|=2.453 μB
SCF iter   2: F=-61699.627190 eV  dr2=6.73e0  M=0.000 μB ∫|m|=1.943 μB
SCF iter  12: F=-61702.985759 eV  dr2=1.57e-4  M=0.000 μB ∫|m|=0.073 μB
SCF iter  23: F=-61702.986138 eV  dr2=8.56e-11  M=0.000 μB ∫|m|=0.000 μB
SCF converged after 23 iterations
Magnetization: 0.0000 μB (84.0000 up, 84.0000 down)
Absolute magnetization: 0.0001 μB (∫|ρ↑−ρ↓|, with the PAW one-centre terms)
E sigma→0 (E₀):  -61702.986138 eV

Our DFT code, spin-polarised r²SCAN+U with U in eV of Pd 4.18, polymorph S17, seeded moments: nominal charges (some lines and columns)
Crystal: 16 atoms, lattice volume = 393.625 Å³
Starting moments: Σ|m| = 7.6 μB on 4 of 16 sites
SCF iter   1: dr2=3.11e1  M=6.973 μB ∫|m|=7.112 μB
SCF iter   2: dr2=2.25e1  M=7.698 μB ∫|m|=7.739 μB
SCF iter  20: F=-61700.358668 eV  dr2=5.00e-1  M=2.231 μB ∫|m|=3.088 μB
SCF iter  39: F=-61700.326106 eV  dr2=1.02e-5  M=3.773 μB ∫|m|=3.962 μB
SCF converged after 39 iterations
Magnetization: 3.7731 μB (85.8866 up, 82.1134 down)
Absolute magnetization: 3.9595 μB (∫|ρ↑−ρ↓|, with the PAW one-centre terms)
E sigma→0 (E₀):  -61700.321701 eV

Our DFT code, spin-polarised r²SCAN+U with U in eV of Pd 4.18, polymorph S17, a start without moments: last state (some lines and columns)
Crystal: 16 atoms, lattice volume = 393.625 Å³
SCF iter   1: dr2=1.90e1  M=0.000 μB ∫|m|=0.000 μB
SCF iter   2: dr2=7.30e0  M=0.000 μB ∫|m|=0.000 μB
SCF iter   5: dr2=1.09e-2  M=0.000 μB ∫|m|=0.000 μB
SCF iter   9: F=-61702.986134 eV  dr2=1.01e-6  M=0.000 μB ∫|m|=0.000 μB
SCF converged after 9 iterations
Magnetization: 0.0000 μB (84.0000 up, 84.0000 down)
Absolute magnetization: 0.0002 μB (∫|ρ↑−ρ↓|, with the PAW one-centre terms)
E sigma→0 (E₀):  -61702.986134 eV

Our DFT code, spin-polarised r²SCAN+U with U in eV of Pd 4.12, polymorph S5, seeded moments: free atoms (some lines and columns)
Crystal: 16 atoms, lattice volume = 400.183 Å³
Starting moments: Σ|m| = 8 μB on 4 of 16 sites
SCF iter   1: F=-61695.998639 eV  dr2=1.42e1  M=0.000 μB ∫|m|=2.322 μB
SCF iter   2: F=-61700.276450 eV  dr2=6.27e0  M=0.000 μB ∫|m|=1.878 μB
SCF iter  12: F=-61703.196312 eV  dr2=1.47e-4  M=0.000 μB ∫|m|=0.065 μB
SCF iter  22: F=-61703.196628 eV  dr2=4.90e-11  M=0.000 μB ∫|m|=0.000 μB
SCF converged after 22 iterations
Magnetization: 0.0000 μB (84.0000 up, 84.0000 down)
Absolute magnetization: 0.0000 μB (∫|ρ↑−ρ↓|, with the PAW one-centre terms)
E sigma→0 (E₀):  -61703.196628 eV

Our DFT code, spin-polarised r²SCAN+U with U in eV of Pd 4.12, polymorph S5, seeded moments: nominal charges (some lines and columns)
Crystal: 16 atoms, lattice volume = 400.183 Å³
Starting moments: Σ|m| = 7.6 μB on 4 of 16 sites
SCF iter   1: dr2=3.08e1  M=7.985 μB ∫|m|=8.016 μB
SCF iter   2: dr2=1.94e1  M=7.988 μB ∫|m|=8.023 μB
SCF iter  20: F=-61703.013700 eV  dr2=2.63e-1  M=0.000 μB ∫|m|=1.336 μB
SCF iter  39: F=-61703.196628 eV  dr2=3.61e-10  M=0.000 μB ∫|m|=0.000 μB
SCF converged after 39 iterations
Magnetization: 0.0000 μB (84.0000 up, 84.0000 down)
Absolute magnetization: 0.0000 μB (∫|ρ↑−ρ↓|, with the PAW one-centre terms)
E sigma→0 (E₀):  -61703.196628 eV

Our DFT code, spin-polarised r²SCAN+U with U in eV of Pd 4.12, polymorph S5, a start without moments: last state (some lines and columns)
Crystal: 16 atoms, lattice volume = 400.183 Å³
SCF iter   1: dr2=1.74e1  M=0.000 μB ∫|m|=0.000 μB
SCF iter   2: dr2=6.80e0  M=0.000 μB ∫|m|=0.000 μB
SCF iter   5: dr2=4.56e-3  M=0.000 μB ∫|m|=0.000 μB
SCF iter   9: F=-61703.196626 eV  dr2=2.96e-6  M=0.000 μB ∫|m|=0.000 μB
SCF converged after 9 iterations
Magnetization: 0.0000 μB (84.0000 up, 84.0000 down)
Absolute magnetization: 0.0000 μB (∫|ρ↑−ρ↓|)
E sigma→0 (E₀):  -61703.196626 eV

Our DFT code, spin-polarised r²SCAN+U with U in eV of Pd 4.21, polymorph S10, seeded moments: free atoms (some lines and columns)
Crystal: 16 atoms, lattice volume = 391.054 Å³
Starting moments: Σ|m| = 8 μB on 4 of 16 sites
SCF iter   1: F=-61693.994243 eV  dr2=1.64e1  M=0.109 μB ∫|m|=2.370 μB
SCF iter   2: F=-61698.732068 eV  dr2=8.37e0  M=0.000 μB ∫|m|=1.906 μB
SCF iter  12: F=-61702.949237 eV  dr2=1.06e-4  M=0.000 μB ∫|m|=0.061 μB
SCF iter  23: F=-61702.949512 eV  dr2=2.11e-11  M=0.000 μB ∫|m|=0.000 μB
SCF converged after 23 iterations
Magnetization: 0.0000 μB (84.0000 up, 84.0000 down)
Absolute magnetization: 0.0001 μB (∫|ρ↑−ρ↓|, with the PAW one-centre terms)
E sigma→0 (E₀):  -61702.949512 eV

Our DFT code, spin-polarised r²SCAN+U with U in eV of Pd 4.21, polymorph S10, seeded moments: nominal charges (some lines and columns)
Crystal: 16 atoms, lattice volume = 391.054 Å³
Starting moments: Σ|m| = 7.6 μB on 4 of 16 sites
SCF iter   1: dr2=3.09e1  M=6.925 μB ∫|m|=7.079 μB
SCF iter   2: dr2=1.46e1  M=7.447 μB ∫|m|=7.507 μB
SCF iter  19: F=-61702.867192 eV  dr2=1.35e-1  M=0.000 μB ∫|m|=0.754 μB
SCF iter  37: F=-61702.949512 eV  dr2=4.82e-11  M=0.000 μB ∫|m|=0.000 μB
SCF converged after 37 iterations
Magnetization: 0.0000 μB (84.0000 up, 84.0000 down)
Absolute magnetization: 0.0001 μB (∫|ρ↑−ρ↓|, with the PAW one-centre terms)
E sigma→0 (E₀):  -61702.949512 eV

Our DFT code, spin-polarised r²SCAN+U with U in eV of Pd 4.21, polymorph S10, a start without moments: last state (some lines and columns)
Crystal: 16 atoms, lattice volume = 391.054 Å³
SCF iter   1: dr2=1.93e1  M=0.000 μB ∫|m|=0.000 μB
SCF iter   2: dr2=7.62e0  M=0.000 μB ∫|m|=0.000 μB
SCF iter   5: dr2=6.17e-3  M=0.000 μB ∫|m|=0.000 μB
SCF iter   9: F=-61702.949504 eV  dr2=3.50e-6  M=0.000 μB ∫|m|=0.000 μB
SCF converged after 9 iterations
Magnetization: 0.0000 μB (84.0000 up, 84.0000 down)
Absolute magnetization: 0.0000 μB (∫|ρ↑−ρ↓|)
E sigma→0 (E₀):  -61702.949504 eV

Our DFT code, spin-polarised r²SCAN+U with U in eV of Pd 4.13, polymorph S12, seeded moments: free atoms (some lines and columns)
Crystal: 16 atoms, lattice volume = 392.375 Å³
Starting moments: Σ|m| = 8 μB on 4 of 16 sites
SCF iter   1: F=-61695.706005 eV  dr2=1.44e1  M=0.000 μB ∫|m|=2.343 μB
SCF iter   2: F=-61700.113197 eV  dr2=6.34e0  M=0.000 μB ∫|m|=1.887 μB
SCF iter  12: F=-61703.108325 eV  dr2=1.49e-4  M=0.000 μB ∫|m|=0.066 μB
SCF iter  22: F=-61703.108650 eV  dr2=5.58e-11  M=0.000 μB ∫|m|=0.000 μB
SCF converged after 22 iterations
Magnetization: 0.0000 μB (84.0000 up, 84.0000 down)
Absolute magnetization: 0.0000 μB (∫|ρ↑−ρ↓|, with the PAW one-centre terms)
E sigma→0 (E₀):  -61703.108650 eV

Our DFT code, spin-polarised r²SCAN+U with U in eV of Pd 4.13, polymorph S12, seeded moments: nominal charges (some lines and columns)
Crystal: 16 atoms, lattice volume = 392.375 Å³
Starting moments: Σ|m| = 7.6 μB on 4 of 16 sites
SCF iter   1: dr2=3.11e1  M=7.830 μB ∫|m|=7.868 μB
SCF iter   2: dr2=1.91e1  M=7.737 μB ∫|m|=7.781 μB
SCF iter  18: F=-61703.028496 eV  dr2=1.09e-3  M=0.000 μB ∫|m|=1.044 μB
SCF iter  34: F=-61703.108650 eV  dr2=6.14e-11  M=0.000 μB ∫|m|=0.000 μB
SCF converged after 34 iterations
Magnetization: 0.0000 μB (84.0000 up, 84.0000 down)
Absolute magnetization: 0.0000 μB (∫|ρ↑−ρ↓|, with the PAW one-centre terms)
E sigma→0 (E₀):  -61703.108650 eV

Our DFT code, spin-polarised r²SCAN+U with U in eV of Pd 4.13, polymorph S12, a start without moments: last state (some lines and columns)
Crystal: 16 atoms, lattice volume = 392.375 Å³
SCF iter   1: dr2=1.74e1  M=0.000 μB ∫|m|=0.000 μB
SCF iter   2: dr2=6.87e0  M=0.000 μB ∫|m|=0.000 μB
SCF iter   5: dr2=4.87e-3  M=0.000 μB ∫|m|=0.000 μB
SCF iter   9: F=-61703.108648 eV  dr2=2.15e-7  M=0.000 μB ∫|m|=0.000 μB
SCF converged after 9 iterations
Magnetization: 0.0000 μB (84.0000 up, 84.0000 down)
Absolute magnetization: 0.0000 μB (∫|ρ↑−ρ↓|)
E sigma→0 (E₀):  -61703.108648 eV

Our DFT code, spin-polarised r²SCAN+U with U in eV of Pd 4.25, polymorph S4, seeded moments: free atoms (some lines and columns)
Crystal: 16 atoms, lattice volume = 379.821 Å³
Starting moments: Σ|m| = 8 μB on 4 of 16 sites
SCF iter   1: F=-61685.902250 eV  dr2=2.48e1  M=0.996 μB ∫|m|=2.507 μB
SCF iter   2: F=-61698.580461 eV  dr2=8.11e0  M=0.000 μB ∫|m|=1.953 μB
SCF iter  13: F=-61702.842163 eV  dr2=2.95e-5  M=0.000 μB ∫|m|=0.019 μB
SCF iter  24: F=-61702.842193 eV  dr2=1.11e-11  M=0.000 μB ∫|m|=0.000 μB
SCF converged after 24 iterations
Magnetization: 0.0000 μB (84.0000 up, 84.0000 down)
Absolute magnetization: 0.0000 μB (∫|ρ↑−ρ↓|, with the PAW one-centre terms)
E sigma→0 (E₀):  -61702.842193 eV

Our DFT code, spin-polarised r²SCAN+U with U in eV of Pd 4.25, polymorph S4, seeded moments: nominal charges (some lines and columns)
Crystal: 16 atoms, lattice volume = 379.821 Å³
Starting moments: Σ|m| = 7.6 μB on 4 of 16 sites
SCF iter   1: dr2=4.38e1  M=6.379 μB ∫|m|=6.756 μB
SCF iter   2: dr2=1.89e1  M=7.000 μB ∫|m|=7.202 μB
SCF iter  19: F=-61701.364152 eV  dr2=3.10e0  M=0.000 μB ∫|m|=1.535 μB
SCF iter  37: F=-61702.842193 eV  dr2=5.25e-11  M=0.000 μB ∫|m|=0.000 μB
SCF converged after 37 iterations
Magnetization: 0.0000 μB (84.0000 up, 84.0000 down)
Absolute magnetization: 0.0000 μB (∫|ρ↑−ρ↓|, with the PAW one-centre terms)
E sigma→0 (E₀):  -61702.842193 eV

Our DFT code, spin-polarised r²SCAN+U with U in eV of Pd 4.25, polymorph S4, a start without moments: last state (some lines and columns)
Crystal: 16 atoms, lattice volume = 379.821 Å³
SCF iter   1: dr2=2.28e1  M=0.000 μB ∫|m|=0.000 μB
SCF iter   2: dr2=9.25e0  M=0.000 μB ∫|m|=0.000 μB
SCF iter   5: dr2=1.03e-2  M=0.000 μB ∫|m|=0.000 μB
SCF iter   9: F=-61702.842184 eV  dr2=2.88e-6  M=0.000 μB ∫|m|=0.000 μB
SCF converged after 9 iterations
Magnetization: 0.0000 μB (84.0000 up, 84.0000 down)
Absolute magnetization: 0.0001 μB (∫|ρ↑−ρ↓|, with the PAW one-centre terms)
E sigma→0 (E₀):  -61702.842184 eV

Our DFT code, spin-polarised r²SCAN+U with U in eV of Pd 4.12, polymorph S6, seeded moments: free atoms (some lines and columns)
Crystal: 16 atoms, lattice volume = 401.931 Å³
Starting moments: Σ|m| = 8 μB on 4 of 16 sites
SCF iter   1: F=-61695.837632 eV  dr2=1.44e1  M=0.000 μB ∫|m|=2.321 μB
SCF iter   2: F=-61700.240354 eV  dr2=6.32e0  M=0.000 μB ∫|m|=1.877 μB
SCF iter  12: F=-61703.207739 eV  dr2=1.48e-4  M=0.000 μB ∫|m|=0.065 μB
SCF iter  22: F=-61703.208057 eV  dr2=5.43e-11  M=0.000 μB ∫|m|=0.000 μB
SCF converged after 22 iterations
Magnetization: 0.0000 μB (84.0000 up, 84.0000 down)
Absolute magnetization: 0.0000 μB (∫|ρ↑−ρ↓|, with the PAW one-centre terms)
E sigma→0 (E₀):  -61703.208057 eV

Our DFT code, spin-polarised r²SCAN+U with U in eV of Pd 4.12, polymorph S6, seeded moments: nominal charges (some lines and columns)
Crystal: 16 atoms, lattice volume = 401.931 Å³
Starting moments: Σ|m| = 7.6 μB on 4 of 16 sites
SCF iter   1: dr2=3.15e1  M=7.996 μB ∫|m|=8.029 μB
SCF iter   2: dr2=1.10e1  M=7.897 μB ∫|m|=7.937 μB
SCF iter  17: F=-61703.030441 eV  dr2=3.23e-1  M=0.000 μB ∫|m|=1.254 μB
SCF iter  32: F=-61703.208057 eV  dr2=1.34e-10  M=0.000 μB ∫|m|=0.000 μB
SCF converged after 32 iterations
Magnetization: 0.0000 μB (84.0000 up, 84.0000 down)
Absolute magnetization: 0.0000 μB (∫|ρ↑−ρ↓|, with the PAW one-centre terms)
E sigma→0 (E₀):  -61703.208057 eV

Our DFT code, spin-polarised r²SCAN+U with U in eV of Pd 4.12, polymorph S6, a start without moments: last state (some lines and columns)
Crystal: 16 atoms, lattice volume = 401.931 Å³
SCF iter   1: dr2=1.77e1  M=0.000 μB ∫|m|=0.000 μB
SCF iter   2: dr2=6.86e0  M=0.000 μB ∫|m|=0.000 μB
SCF iter   5: dr2=4.51e-3  M=0.000 μB ∫|m|=0.000 μB
SCF iter   9: F=-61703.208056 eV  dr2=5.45e-7  M=0.000 μB ∫|m|=0.000 μB
SCF converged after 9 iterations
Magnetization: 0.0000 μB (84.0000 up, 84.0000 down)
Absolute magnetization: 0.0000 μB (∫|ρ↑−ρ↓|)
E sigma→0 (E₀):  -61703.208056 eV

Our DFT code, spin-polarised r²SCAN+U with U in eV of Pd 4.22, polymorph S7, seeded moments: free atoms (some lines and columns)
Crystal: 32 atoms, lattice volume = 798.279 Å³
Starting moments: Σ|m| = 16 μB on 8 of 32 sites
SCF iter   1: F=-123359.475504 eV  dr2=6.26e1  M=2.650 μB ∫|m|=5.232 μB
SCF iter   2: F=-123387.282045 eV  dr2=2.99e1  M=0.000 μB ∫|m|=3.976 μB
SCF iter  13: F=-123406.059237 eV  dr2=2.59e-4  M=0.000 μB ∫|m|=0.118 μB
SCF iter  24: F=-123406.059752 eV  dr2=6.59e-11  M=0.000 μB ∫|m|=0.000 μB
SCF converged after 24 iterations
Magnetization: 0.0000 μB (168.0000 up, 168.0000 down)
Absolute magnetization: 0.0001 μB (∫|ρ↑−ρ↓|, with the PAW one-centre terms)
E sigma→0 (E₀):  -123406.059752 eV

Our DFT code, spin-polarised r²SCAN+U with U in eV of Pd 4.22, polymorph S7, seeded moments: nominal charges (some lines and columns)
Crystal: 32 atoms, lattice volume = 798.279 Å³
Starting moments: Σ|m| = 15.2 μB on 8 of 32 sites
SCF iter   1: dr2=1.10e2  M=12.618 μB ∫|m|=14.204 μB
SCF iter   2: dr2=4.70e1  M=14.830 μB ∫|m|=15.003 μB
SCF iter  23: F=-123405.915647 eV  dr2=8.28e-2  M=0.000 μB ∫|m|=1.711 μB
SCF iter  44: F=-123406.059752 eV  dr2=3.48e-10  M=0.000 μB ∫|m|=0.000 μB
SCF converged after 44 iterations
Magnetization: 0.0000 μB (168.0000 up, 168.0000 down)
Absolute magnetization: 0.0001 μB (∫|ρ↑−ρ↓|, with the PAW one-centre terms)
E sigma→0 (E₀):  -123406.059752 eV

Our DFT code, spin-polarised r²SCAN+U with U in eV of Pd 4.22, polymorph S7, a start without moments: last state (some lines and columns)
Crystal: 32 atoms, lattice volume = 798.279 Å³
SCF iter   1: dr2=5.41e1  M=0.000 μB ∫|m|=0.000 μB
SCF iter   2: dr2=1.99e1  M=0.000 μB ∫|m|=0.000 μB
SCF iter   5: dr2=4.57e-2  M=0.000 μB ∫|m|=0.000 μB
SCF iter   9: F=-123406.059732 eV  dr2=1.62e-5  M=0.000 μB ∫|m|=0.000 μB
SCF converged after 9 iterations
Magnetization: 0.0000 μB (168.0000 up, 168.0000 down)
Absolute magnetization: 0.0002 μB (∫|ρ↑−ρ↓|, with the PAW one-centre terms)
E sigma→0 (E₀):  -123406.059732 eV

Our DFT code, spin-polarised r²SCAN+U with U in eV of Pd 4.22, polymorph S8, seeded moments: free atoms (some lines and columns)
Crystal: 16 atoms, lattice volume = 398.608 Å³
Starting moments: Σ|m| = 8 μB on 4 of 16 sites
SCF iter   1: F=-61680.714127 eV  dr2=3.03e1  M=1.246 μB ∫|m|=2.584 μB
SCF iter   2: F=-61698.392047 eV  dr2=8.48e0  M=0.000 μB ∫|m|=1.934 μB
SCF iter  13: F=-61703.019120 eV  dr2=2.67e-5  M=0.000 μB ∫|m|=0.017 μB
SCF iter  24: F=-61703.019145 eV  dr2=5.51e-12  M=0.000 μB ∫|m|=0.000 μB
SCF converged after 24 iterations
Magnetization: 0.0000 μB (84.0000 up, 84.0000 down)
Absolute magnetization: 0.0000 μB (∫|ρ↑−ρ↓|, with the PAW one-centre terms)
E sigma→0 (E₀):  -61703.019145 eV

Our DFT code, spin-polarised r²SCAN+U with U in eV of Pd 4.22, polymorph S8, seeded moments: nominal charges (some lines and columns)
Crystal: 16 atoms, lattice volume = 398.608 Å³
Starting moments: Σ|m| = 7.6 μB on 4 of 16 sites
SCF iter   1: dr2=5.37e1  M=6.453 μB ∫|m|=7.023 μB
SCF iter   2: dr2=1.14e1  M=7.929 μB ∫|m|=7.959 μB
SCF iter  18: F=-61702.954395 eV  dr2=4.09e-2  M=0.000 μB ∫|m|=0.887 μB
SCF iter  34: F=-61703.019145 eV  dr2=2.62e-11  M=0.000 μB ∫|m|=0.000 μB
SCF converged after 34 iterations
Magnetization: 0.0000 μB (84.0000 up, 84.0000 down)
Absolute magnetization: 0.0000 μB (∫|ρ↑−ρ↓|, with the PAW one-centre terms)
E sigma→0 (E₀):  -61703.019145 eV

Our DFT code, spin-polarised r²SCAN+U with U in eV of Pd 4.22, polymorph S8, a start without moments: last state (some lines and columns)
Crystal: 16 atoms, lattice volume = 398.608 Å³
SCF iter   1: dr2=2.69e1  M=0.000 μB ∫|m|=0.000 μB
SCF iter   2: dr2=9.95e0  M=0.000 μB ∫|m|=0.000 μB
SCF iter   5: dr2=2.27e-2  M=0.000 μB ∫|m|=0.000 μB
SCF iter   9: F=-61703.019139 eV  dr2=1.29e-6  M=0.000 μB ∫|m|=0.000 μB
SCF converged after 9 iterations
Magnetization: 0.0000 μB (84.0000 up, 84.0000 down)
Absolute magnetization: 0.0002 μB (∫|ρ↑−ρ↓|, with the PAW one-centre terms)
E sigma→0 (E₀):  -61703.019139 eV

Our DFT code, spin-polarised r²SCAN+U with U in eV of Pd 4.22, polymorph S9, seeded moments: free atoms (some lines and columns)
Crystal: 32 atoms, lattice volume = 796.552 Å³
Starting moments: Σ|m| = 16 μB on 8 of 32 sites
SCF iter   1: F=-123347.814240 eV  dr2=7.49e1  M=3.135 μB ∫|m|=5.611 μB
SCF iter   2: F=-123384.446894 eV  dr2=3.32e1  M=0.008 μB ∫|m|=4.033 μB
SCF iter  13: F=-123405.971177 eV  dr2=2.53e-4  M=0.000 μB ∫|m|=0.124 μB
SCF iter  24: F=-123405.971753 eV  dr2=1.56e-10  M=0.000 μB ∫|m|=0.000 μB
SCF converged after 24 iterations
Magnetization: 0.0000 μB (168.0000 up, 168.0000 down)
Absolute magnetization: 0.0001 μB (∫|ρ↑−ρ↓|, with the PAW one-centre terms)
E sigma→0 (E₀):  -123405.971753 eV

Our DFT code, spin-polarised r²SCAN+U with U in eV of Pd 4.22, polymorph S9, seeded moments: nominal charges (some lines and columns)
Crystal: 32 atoms, lattice volume = 796.552 Å³
Starting moments: Σ|m| = 15.2 μB on 8 of 32 sites
SCF iter   1: dr2=1.43e2  M=11.754 μB ∫|m|=13.794 μB
SCF iter   2: dr2=4.91e1  M=14.320 μB ∫|m|=14.564 μB
SCF iter  24: F=-123401.459194 eV  dr2=2.25e0  M=3.994 μB ∫|m|=5.720 μB
SCF iter  46: F=-123403.122328 eV  dr2=8.52e-6  M=3.998 μB ∫|m|=4.248 μB
SCF converged after 46 iterations
Magnetization: 3.9979 μB (169.9989 up, 166.0011 down)
Absolute magnetization: 4.2478 μB (∫|ρ↑−ρ↓|, with the PAW one-centre terms)
E sigma→0 (E₀):  -123403.122218 eV

Our DFT code, spin-polarised r²SCAN+U with U in eV of Pd 4.22, polymorph S9, a start without moments: last state (some lines and columns)
Crystal: 32 atoms, lattice volume = 796.552 Å³
SCF iter   1: dr2=5.82e1  M=0.000 μB ∫|m|=0.000 μB
SCF iter   2: dr2=2.11e1  M=0.000 μB ∫|m|=0.000 μB
SCF iter   5: dr2=5.44e-2  M=0.000 μB ∫|m|=0.000 μB
SCF iter   9: F=-123405.971734 eV  dr2=1.71e-5  M=0.000 μB ∫|m|=0.000 μB
SCF converged after 9 iterations
Magnetization: 0.0000 μB (168.0000 up, 168.0000 down)
Absolute magnetization: 0.0001 μB (∫|ρ↑−ρ↓|, with the PAW one-centre terms)
E sigma→0 (E₀):  -123405.971734 eV
